# Band alignment by G₀W₀ for Ti2XeO4: TiXeO3

Its self-consistent runs, the preliminary ones and those for corrections included. Energies and band edges depend on the program, functional, cutoff and k-points. A gap that is reported also takes in k-points off these meshes. Identical rows are listed once. VASP's pressures are less well converged than its energies. This build of our DFT code has its own zero of energy, so its totals and levels can't be compared with an earlier build's, and its gaps can differ too
| Program | Functional | Cutoff (eV) | Cell | Å³/atom | k-points | Energy (eV) | Band edges on its mesh (eV) | Pressure (GPa) | Largest force (eV/Å) |
| --- | --- | --- | --- | --- | --- | --- | --- | --- | --- |
| Our DFT code | r2scan+rvv10 | 500 | Ti4Xe2O8 | 20.314 | 21 | −104.53487 | −7.3832 −4.2805 | 0.118 | 0.0382 |
| Our DFT code | r2scan+rvv10 | 500 | Ti4Xe2O8 | 20.314 | 86 | −104.53488 | −7.3832 −4.2805 | 0.118 | 0.0382 |
| Our DFT code | r2scan+rvv10 | 500 | Ti4Xe2O8 | 20.314 | 21 | −104.53487 | −7.3832 −4.2805 |  |  |
| Our DFT code | r2scan+rvv10 | 500 | O16Ti8Xe4 | 29.733 | 13 | −208.86547 | −8.2276 −5.1250 | 0.089 | 0.0433 |
| Our DFT code | r2scan+rvv10 | 500 | Ti4Xe2O8 | 20.314 | 26 | −104.53486 | −7.3832 −4.2805 | 0.118 | 0.0382 |
| Our DFT code | r2scan+rvv10 | 500 | O8Ti4Xe2 | 39.153 | 10 | −104.33471 | −8.2661 −5.1284 | 0.031 | 0.0401 |
| Our DFT code | r2scan+rvv10 | 500 | O8Ti4Xe2 | 39.153 | 13 | −104.33490 | −8.2661 −5.1283 | 0.030 | 0.0402 |
| Our DFT code | r2scan+rvv10 | 500 | Xe2O8Ti4 | 38.964 | 10 | −104.38555 | −7.8851 −4.6662 | 0.019 | 0.0050 |
| Our DFT code | r2scan+rvv10 | 500 | Xe2O8Ti4 | 38.964 | 13 | −104.38310 | −8.3081 −5.0891 | 0.020 | 0.0051 |
| Our DFT code | r2scan+rvv10 | 500 | Xe4O16Ti8 | 29.639 | 10 | −208.91816 | −7.6353 −4.5322 | 0.053 | 0.0381 |
| Our DFT code | r2scan+rvv10 | 500 | Xe4O16Ti8 | 29.639 | 13 | −208.91499 | −8.1933 −5.0903 | 0.054 | 0.0380 |
| Our DFT code | r2scan+rvv10 | 500 | Ti4Xe2O8 | 20.314 | 20 | −104.53488 | −7.3832 −4.2805 | 0.118 | 0.0382 |
| VASP | r2scan+rvv10 | 600 | Ti4Xe2O8 | 20.314 | 21 | −192.04579 |  | 0.098 | 0.0248 |
